# A search for the first reaction for S1: Zr2Si3Se9O

Its self-consistent runs, the preliminary ones and those for corrections included. Energies and band edges depend on the cutoff and k-points, and different programs and functionals share no zero
| Program | Functional | Cutoff (eV) | Cell | Å³/atom | k-points | Energy (eV) | Pressure (GPa) | Largest force (eV/Å) |
| --- | --- | --- | --- | --- | --- | --- | --- | --- |
| VASP | r2scan+rvv10 (spin) | 500 | Si3O6 | 12.652 | 13 | −88.07432 |  | 0.0494 |
| VASP | r2scan+rvv10 | 600 | Si3O6 | 12.206 | 7 | −88.09408 | −0.076 | 0.0245 |
| VASP | r2scan+rvv10 | 600 | Si3O6 | 12.206 | 27 | −88.09413 | −0.070 | 0.0245 |
| VASP | r2scan+rvv10 (spin) | 500 | Si4Se8 | 28.550 | 8 | −154.07810 |  | 0.0555 |
| VASP | r2scan+rvv10 | 600 | Si4Se8 | 26.765 | 6 | −154.13678 | 0.025 | 0.0063 |
| VASP | r2scan+rvv10 | 600 | Si4Se8 | 26.777 | 6 | −154.13683 | −0.001 | 0.0020 |
| VASP | r2scan+rvv10 | 600 | Si4Se8 | 26.777 | 24 | −154.15526 | 0.006 | 0.0141 |
| VASP | r2scan+rvv10 (spin) | 500 | Zr1Se2 | 26.836 | 12 | −57.31565 |  | 0.0464 |
| VASP | r2scan+rvv10 | 600 | Zr1Se2 | 25.829 | 12 | −57.34751 | −0.023 | 0.0011 |
| VASP | r2scan+rvv10 | 600 | Zr1Se2 | 25.829 | 38 | −57.38262 | −0.198 | 0.0181 |
| VASP | r2scan+rvv10 (spin) | 500 | Si2Se4 | 31.674 | 8 | −76.92326 |  | 0.0597 |
| VASP | r2scan+rvv10 | 600 | Si2Se4 | 28.003 | 8 | −76.99636 | 0.027 | 0.0018 |
| VASP | r2scan+rvv10 | 600 | Si2Se4 | 28.027 | 8 | −76.99661 | 0.007 | 0.0023 |
| VASP | r2scan+rvv10 | 600 | Si2Se4 | 28.027 | 27 | −76.99295 | 0.039 | 0.0080 |
| VASP | r2scan+rvv10 (spin) | 500 | Se2Au2 | 25.000 | 18 | −127.51161 |  | 0.1223 |
| VASP | r2scan+rvv10 | 600 | Se2Au2 | 23.592 | 18 | −127.54773 | −0.007 | 0.0010 |
| VASP | r2scan+rvv10 | 600 | Se2Au2 | 23.592 | 73 | −127.54801 | 0.016 | 0.0161 |
| VASP | r2scan+rvv10 | 600 | Se2Au2 | 23.592 | 69 | −127.54948 | 0.012 | 0.0140 |
| VASP | r2scan+rvv10 (spin) | 500 | Si1Au6 | 17.790 | 9 | −305.15137 |  | 0.0407 |
| VASP | r2scan+rvv10 | 600 | Si1Au6 | 17.408 | 12 | −305.08488 | 0.020 | 0.0130 |
| VASP | r2scan+rvv10 (spin) | 500 | Si1Au6 | 17.408 | 30 | −305.13437 |  | 0.0658 |
| VASP | r2scan+rvv10 | 500 | Si1Au6 | 17.408 | 30 | −305.13437 |  | 0.0614 |
| VASP | r2scan+rvv10 | 600 | Si1Au6 | 17.408 | 50 | −305.15618 | −0.106 | 0.0478 |
